# Phonons of F1-1 in DFT: Ba12Zr2Ti2Si3Ge3Pb2O36

Calculated with VASP (r²SCAN+rVV10) and phonopy.

## The displacements

| Run | Atom | Displacement (Å) | Energy above the undisplaced cell (meV) | Restoring force over displacement (eV/Å²) | Electronic steps |
| --- | --- | --- | --- | --- | --- |
| 1 | O 1 | 0.0200 −0.0000 0.0000 | 1.58 | 7.446 | 10 |
| 2 | O 1 | 0.0064 0.0190 −0.0000 | 4.15 | 17.978 | 11 |
| 3 | O 1 | 0.0032 0.0093 0.0174 | 0.79 | 5.779 | 10 |
| 4 | O 2 | 0.0200 −0.0000 0.0000 | 2.06 | 10.666 | 12 |
| 5 | O 2 | 0.0064 0.0190 −0.0000 | 1.59 | 7.116 | 12 |
| 6 | O 2 | 0.0032 0.0093 0.0174 | 4.24 | 20.078 | 12 |
| 7 | O 3 | 0.0200 −0.0000 0.0000 | 3.20 | 19.512 | 12 |
| 8 | O 3 | 0.0064 0.0190 −0.0000 | 3.69 | 22.748 | 12 |
| 9 | O 3 | 0.0032 0.0093 0.0174 | 4.84 | 25.938 | 12 |
| 10 | O 4 | 0.0200 −0.0000 0.0000 | 4.45 | 23.159 | 12 |
| 11 | O 4 | 0.0064 0.0190 −0.0000 | 4.84 | 20.826 | 10 |
| 12 | O 4 | 0.0032 0.0093 0.0174 | 2.23 | 7.365 | 12 |
| 13 | O 5 | 0.0200 −0.0000 0.0000 | 1.94 | 8.687 | 10 |
| 14 | O 5 | 0.0064 0.0190 −0.0000 | 2.13 | 9.518 | 12 |
| 15 | O 5 | 0.0032 0.0093 0.0174 | 3.46 | 18.064 | 10 |
| 16 | O 6 | 0.0200 −0.0000 0.0000 | 2.53 | 11.219 | 10 |
| 17 | O 6 | 0.0064 0.0190 −0.0000 | 0.75 | 4.735 | 12 |
| 18 | O 6 | 0.0032 0.0093 0.0174 | 3.08 | 14.782 | 10 |
| 19 | O 7 | 0.0200 −0.0000 0.0000 | 1.98 | 8.812 | 10 |
| 20 | O 7 | 0.0064 0.0190 −0.0000 | 2.29 | 10.322 | 11 |
| 21 | O 7 | 0.0032 0.0093 0.0174 | 1.96 | 8.293 | 11 |
| 22 | O 8 | 0.0200 −0.0000 0.0000 | 2.97 | 13.446 | 10 |
| 23 | O 8 | 0.0064 0.0190 −0.0000 | 1.05 | 5.771 | 10 |
| 24 | O 8 | 0.0032 0.0093 0.0174 | 3.74 | 19.418 | 10 |
| 25 | O 9 | 0.0200 −0.0000 0.0000 | 3.79 | 21.818 | 12 |
| 26 | O 9 | 0.0064 0.0190 −0.0000 | 3.88 | 22.826 | 10 |
| 27 | O 9 | 0.0032 0.0093 0.0174 | 0.81 | 6.332 | 10 |
| 28 | O 10 | 0.0200 −0.0000 0.0000 | 5.30 | 27.647 | 11 |
| 29 | O 10 | 0.0064 0.0190 −0.0000 | 5.19 | 23.520 | 10 |
| 30 | O 10 | 0.0032 0.0093 0.0174 | 2.50 | 12.388 | 12 |
| 31 | O 11 | 0.0200 −0.0000 0.0000 | 1.59 | 7.917 | 10 |
| 32 | O 11 | 0.0064 0.0190 −0.0000 | 5.24 | 23.690 | 10 |
| 33 | O 11 | 0.0032 0.0093 0.0174 | 4.65 | 19.940 | 11 |
| 34 | O 12 | 0.0200 −0.0000 0.0000 | 2.44 | 13.166 | 10 |
| 35 | O 12 | 0.0064 0.0190 −0.0000 | 1.83 | 8.310 | 10 |
| 36 | O 12 | 0.0032 0.0093 0.0174 | 2.51 | 12.389 | 10 |
| 37 | O 13 | 0.0200 −0.0000 0.0000 | 1.87 | 7.134 | 11 |
| 38 | O 13 | 0.0064 0.0190 −0.0000 | 1.81 | 6.474 | 12 |
| 39 | O 13 | 0.0032 0.0093 0.0174 | 1.34 | 6.510 | 12 |
| 40 | O 14 | 0.0200 −0.0000 0.0000 | 2.29 | 11.112 | 10 |
| 41 | O 14 | 0.0064 0.0190 −0.0000 | 2.64 | 10.614 | 11 |
| 42 | O 14 | 0.0032 0.0093 0.0174 | 4.41 | 20.203 | 10 |
| 43 | O 15 | 0.0200 −0.0000 0.0000 | 2.63 | 12.603 | 12 |
| 44 | O 15 | 0.0064 0.0190 −0.0000 | 1.85 | 12.214 | 11 |
| 45 | O 15 | 0.0032 0.0093 0.0174 | 1.70 | 7.812 | 11 |
| 46 | O 16 | 0.0200 −0.0000 0.0000 | 2.38 | 11.822 | 11 |
| 47 | O 16 | 0.0064 0.0190 −0.0000 | 2.96 | 11.899 | 12 |
| 48 | O 16 | 0.0032 0.0093 0.0174 | 1.47 | 8.065 | 11 |
| 49 | O 17 | 0.0200 −0.0000 0.0000 | 2.05 | 10.853 | 10 |
| 50 | O 17 | 0.0064 0.0190 −0.0000 | 1.64 | 10.951 | 11 |
| 51 | O 17 | 0.0032 0.0093 0.0174 | 3.91 | 21.688 | 10 |
| 52 | O 18 | 0.0200 −0.0000 0.0000 | 0.76 | 6.865 | 11 |
| 53 | O 18 | 0.0064 0.0190 −0.0000 | 0.58 | 6.407 | 12 |
| 54 | O 18 | 0.0032 0.0093 0.0174 | 1.26 | 6.252 | 12 |
| 55 | O 19 | 0.0200 −0.0000 0.0000 | 2.28 | 10.742 | 11 |
| 56 | O 19 | 0.0064 0.0190 −0.0000 | 1.04 | 7.099 | 10 |
| 57 | O 19 | 0.0032 0.0093 0.0174 | 1.98 | 10.291 | 12 |
| 58 | O 20 | 0.0200 −0.0000 0.0000 | 1.51 | 7.728 | 10 |
| 59 | O 20 | 0.0064 0.0190 −0.0000 | 3.09 | 18.234 | 12 |
| 60 | O 20 | 0.0032 0.0093 0.0174 | 3.08 | 19.184 | 12 |
| 61 | O 21 | 0.0200 −0.0000 0.0000 | 4.85 | 23.958 | 12 |
| 62 | O 21 | 0.0064 0.0190 −0.0000 | 3.61 | 20.975 | 12 |
| 63 | O 21 | 0.0032 0.0093 0.0174 | 2.13 | 10.117 | 12 |
| 64 | O 22 | 0.0200 −0.0000 0.0000 | 4.79 | 20.119 | 12 |
| 65 | O 22 | 0.0064 0.0190 −0.0000 | 5.08 | 20.736 | 11 |
| 66 | O 22 | 0.0032 0.0093 0.0174 | 1.80 | 5.937 | 11 |
| 67 | O 23 | 0.0200 −0.0000 0.0000 | 2.12 | 11.494 | 12 |
| 68 | O 23 | 0.0064 0.0190 −0.0000 | 1.19 | 4.677 | 10 |
| 69 | O 23 | 0.0032 0.0093 0.0174 | 3.62 | 16.679 | 11 |
| 70 | O 24 | 0.0200 −0.0000 0.0000 | 1.53 | 8.754 | 12 |
| 71 | O 24 | 0.0064 0.0190 −0.0000 | 1.82 | 10.071 | 11 |
| 72 | O 24 | 0.0032 0.0093 0.0174 | 1.27 | 7.418 | 10 |
| 73 | O 25 | 0.0200 −0.0000 0.0000 | 2.03 | 11.484 | 12 |
| 74 | O 25 | 0.0064 0.0190 −0.0000 | 1.15 | 4.809 | 10 |
| 75 | O 25 | 0.0032 0.0093 0.0174 | 2.71 | 14.440 | 10 |
| 76 | O 26 | 0.0200 −0.0000 0.0000 | 1.45 | 8.461 | 12 |
| 77 | O 26 | 0.0064 0.0190 −0.0000 | 1.65 | 9.726 | 12 |
| 78 | O 26 | 0.0032 0.0093 0.0174 | 3.37 | 16.019 | 10 |
| 79 | O 27 | 0.0200 −0.0000 0.0000 | 4.71 | 22.979 | 12 |
| 80 | O 27 | 0.0064 0.0190 −0.0000 | 3.56 | 20.529 | 12 |
| 81 | O 27 | 0.0032 0.0093 0.0174 | 0.85 | 7.542 | 10 |
| 82 | O 28 | 0.0200 −0.0000 0.0000 | 4.66 | 19.270 | 12 |
| 83 | O 28 | 0.0064 0.0190 −0.0000 | 5.27 | 21.751 | 12 |
| 84 | O 28 | 0.0032 0.0093 0.0174 | 5.11 | 23.674 | 11 |
| 85 | O 29 | 0.0200 −0.0000 0.0000 | 2.23 | 10.617 | 11 |
| 86 | O 29 | 0.0064 0.0190 −0.0000 | 1.16 | 7.051 | 11 |
| 87 | O 29 | 0.0032 0.0093 0.0174 | 3.55 | 19.164 | 12 |
| 88 | O 30 | 0.0200 −0.0000 0.0000 | 1.54 | 7.904 | 10 |
| 89 | O 30 | 0.0064 0.0190 −0.0000 | 2.98 | 17.563 | 11 |
| 90 | O 30 | 0.0032 0.0093 0.0174 | 1.50 | 5.853 | 11 |
| 91 | O 31 | 0.0200 −0.0000 0.0000 | 1.92 | 10.366 | 10 |
| 92 | O 31 | 0.0064 0.0190 −0.0000 | 1.51 | 10.622 | 12 |
| 93 | O 31 | 0.0032 0.0093 0.0174 | 1.28 | 7.762 | 12 |
| 94 | O 32 | 0.0200 −0.0000 0.0000 | 0.94 | 6.788 | 12 |
| 95 | O 32 | 0.0064 0.0190 −0.0000 | 0.59 | 6.607 | 12 |
| 96 | O 32 | 0.0032 0.0093 0.0174 | 2.54 | 14.765 | 12 |
| 97 | O 33 | 0.0200 −0.0000 0.0000 | 2.67 | 12.738 | 10 |
| 98 | O 33 | 0.0064 0.0190 −0.0000 | 1.82 | 12.263 | 12 |
| 99 | O 33 | 0.0032 0.0093 0.0174 | 0.51 | 6.195 | 12 |
| 100 | O 34 | 0.0200 −0.0000 0.0000 | 2.30 | 12.256 | 11 |
| 101 | O 34 | 0.0064 0.0190 −0.0000 | 3.05 | 12.251 | 11 |
| 102 | O 34 | 0.0032 0.0093 0.0174 | 1.97 | 6.328 | 10 |
| 103 | O 35 | 0.0200 −0.0000 0.0000 | 1.80 | 6.999 | 10 |
| 104 | O 35 | 0.0064 0.0190 −0.0000 | 1.97 | 6.396 | 10 |
| 105 | O 35 | 0.0032 0.0093 0.0174 | 3.50 | 15.229 | 11 |
| 106 | O 36 | 0.0200 −0.0000 0.0000 | 2.21 | 10.570 | 12 |
| 107 | O 36 | 0.0064 0.0190 −0.0000 | 2.62 | 10.450 | 12 |
| 108 | O 36 | 0.0032 0.0093 0.0174 | 1.81 | 7.724 | 10 |
| 109 | Si 37 | 0.0200 −0.0000 0.0000 | 9.66 | 48.263 | 11 |
| 110 | Si 37 | 0.0064 0.0190 −0.0000 | 10.08 | 50.590 | 12 |
| 111 | Si 37 | 0.0032 0.0093 0.0174 | 8.22 | 40.367 | 10 |
| 112 | Si 38 | 0.0200 −0.0000 0.0000 | 7.83 | 38.706 | 11 |
| 113 | Si 38 | 0.0064 0.0190 −0.0000 | 8.00 | 40.219 | 11 |
| 114 | Si 38 | 0.0032 0.0093 0.0174 | 9.67 | 48.377 | 11 |
| 115 | Si 39 | 0.0200 −0.0000 0.0000 | 9.56 | 48.856 | 10 |
| 116 | Si 39 | 0.0064 0.0190 −0.0000 | 10.16 | 51.508 | 12 |
| 117 | Si 39 | 0.0032 0.0093 0.0174 | 7.93 | 40.469 | 11 |
| 118 | Ti 40 | 0.0200 −0.0000 0.0000 | 4.66 | 22.888 | 12 |
| 119 | Ti 40 | 0.0064 0.0190 −0.0000 | 4.75 | 23.293 | 10 |
| 120 | Ti 40 | 0.0032 0.0093 0.0174 | 5.95 | 26.931 | 10 |
| 121 | Ti 41 | 0.0200 −0.0000 0.0000 | 4.44 | 21.906 | 10 |
| 122 | Ti 41 | 0.0064 0.0190 −0.0000 | 4.42 | 22.497 | 12 |
| 123 | Ti 41 | 0.0032 0.0093 0.0174 | 5.00 | 27.198 | 12 |
| 124 | Ge 42 | 0.0200 −0.0000 0.0000 | 6.30 | 31.726 | 12 |
| 125 | Ge 42 | 0.0064 0.0190 −0.0000 | 6.02 | 29.918 | 12 |
| 126 | Ge 42 | 0.0032 0.0093 0.0174 | 5.35 | 27.224 | 10 |
| 127 | Ge 43 | 0.0200 −0.0000 0.0000 | 6.38 | 31.317 | 11 |
| 128 | Ge 43 | 0.0064 0.0190 −0.0000 | 5.66 | 29.232 | 12 |
| 129 | Ge 43 | 0.0032 0.0093 0.0174 | 8.09 | 40.850 | 10 |
| 130 | Ge 44 | 0.0200 −0.0000 0.0000 | 6.30 | 31.180 | 10 |
| 131 | Ge 44 | 0.0064 0.0190 −0.0000 | 5.59 | 28.535 | 10 |
| 132 | Ge 44 | 0.0032 0.0093 0.0174 | 4.83 | 23.679 | 10 |
| 133 | Zr 45 | 0.0200 −0.0000 0.0000 | 5.04 | 24.516 | 10 |
| 134 | Zr 45 | 0.0064 0.0190 −0.0000 | 4.80 | 22.700 | 12 |
| 135 | Zr 45 | 0.0032 0.0093 0.0174 | 3.64 | 22.565 | 10 |
| 136 | Zr 46 | 0.0200 −0.0000 0.0000 | 4.86 | 23.526 | 11 |
| 137 | Zr 46 | 0.0064 0.0190 −0.0000 | 4.46 | 22.032 | 11 |
| 138 | Zr 46 | 0.0032 0.0093 0.0174 | 5.41 | 22.818 | 12 |
| 139 | Ba 47 | 0.0200 −0.0000 0.0000 | 0.93 | 4.496 | 10 |
| 140 | Ba 47 | 0.0064 0.0190 −0.0000 | 1.26 | 6.405 | 12 |
| 141 | Ba 47 | 0.0032 0.0093 0.0174 | 1.52 | 4.723 | 12 |
| 142 | Ba 48 | 0.0200 −0.0000 0.0000 | 1.76 | 7.689 | 12 |
| 143 | Ba 48 | 0.0064 0.0190 −0.0000 | 1.01 | 5.933 | 12 |
| 144 | Ba 48 | 0.0032 0.0093 0.0174 | 0.87 | 7.735 | 10 |
| 145 | Ba 49 | 0.0200 −0.0000 0.0000 | 0.91 | 4.398 | 10 |
| 146 | Ba 49 | 0.0064 0.0190 −0.0000 | 1.28 | 6.297 | 12 |
| 147 | Ba 49 | 0.0032 0.0093 0.0174 | 0.74 | 7.053 | 11 |
| 148 | Ba 50 | 0.0200 −0.0000 0.0000 | 1.55 | 6.962 | 11 |
| 149 | Ba 50 | 0.0064 0.0190 −0.0000 | 0.94 | 6.024 | 12 |
| 150 | Ba 50 | 0.0032 0.0093 0.0174 | 1.82 | 6.962 | 12 |
| 151 | Ba 51 | 0.0200 −0.0000 0.0000 | 2.06 | 6.872 | 10 |
| 152 | Ba 51 | 0.0064 0.0190 −0.0000 | 1.98 | 7.392 | 10 |
| 153 | Ba 51 | 0.0032 0.0093 0.0174 | 1.65 | 5.957 | 12 |
| 154 | Ba 52 | 0.0200 −0.0000 0.0000 | 0.85 | 7.493 | 11 |
| 155 | Ba 52 | 0.0064 0.0190 −0.0000 | 0.99 | 7.459 | 10 |
| 156 | Ba 52 | 0.0032 0.0093 0.0174 | 0.62 | 5.933 | 12 |
| 157 | Ba 53 | 0.0200 −0.0000 0.0000 | 1.35 | 7.711 | 11 |
| 158 | Ba 53 | 0.0064 0.0190 −0.0000 | 1.47 | 5.977 | 11 |
| 159 | Ba 53 | 0.0032 0.0093 0.0174 | 0.91 | 6.838 | 12 |
| 160 | Ba 54 | 0.0200 −0.0000 0.0000 | 0.88 | 4.523 | 11 |
| 161 | Ba 54 | 0.0064 0.0190 −0.0000 | 1.32 | 6.394 | 10 |
| 162 | Ba 54 | 0.0032 0.0093 0.0174 | 2.10 | 6.857 | 12 |
| 163 | Ba 55 | 0.0200 −0.0000 0.0000 | 1.37 | 7.697 | 12 |
| 164 | Ba 55 | 0.0064 0.0190 −0.0000 | 1.50 | 6.638 | 10 |
| 165 | Ba 55 | 0.0032 0.0093 0.0174 | 2.22 | 7.656 | 10 |
| 166 | Ba 56 | 0.0200 −0.0000 0.0000 | 1.00 | 4.591 | 12 |
| 167 | Ba 56 | 0.0064 0.0190 −0.0000 | 1.30 | 5.755 | 12 |
| 168 | Ba 56 | 0.0032 0.0093 0.0174 | 0.45 | 5.140 | 11 |
| 169 | Ba 57 | 0.0200 −0.0000 0.0000 | 1.89 | 7.065 | 12 |
| 170 | Ba 57 | 0.0064 0.0190 −0.0000 | 1.94 | 7.424 | 12 |
| 171 | Ba 57 | 0.0032 0.0093 0.0174 | 1.02 | 5.640 | 12 |
| 172 | Ba 58 | 0.0200 −0.0000 0.0000 | 1.05 | 7.737 | 12 |
| 173 | Ba 58 | 0.0064 0.0190 −0.0000 | 1.09 | 7.434 | 10 |
| 174 | Ba 58 | 0.0032 0.0093 0.0174 | 1.21 | 5.738 | 12 |
| 175 | Pb 59 | 0.0200 −0.0000 0.0000 | 4.13 | 20.835 | 12 |
| 176 | Pb 59 | 0.0064 0.0190 −0.0000 | 4.17 | 20.832 | 12 |
| 177 | Pb 59 | 0.0032 0.0093 0.0174 | 4.21 | 21.088 | 10 |
| 178 | Pb 60 | 0.0200 −0.0000 0.0000 | 4.31 | 21.440 | 12 |
| 179 | Pb 60 | 0.0064 0.0190 −0.0000 | 4.09 | 20.446 | 11 |
| 180 | Pb 60 | 0.0032 0.0093 0.0174 | 4.86 | 24.364 | 10 |
| 181 | O 1 | −0.0200 0.0000 −0.0000 | 1.44 | 7.620 | 12 |
| 182 | O 1 | −0.0064 −0.0190 0.0000 | 3.15 | 18.503 | 12 |
| 183 | O 1 | −0.0032 −0.0093 −0.0174 | 1.53 | 5.808 | 11 |
| 184 | O 2 | −0.0200 0.0000 −0.0000 | 2.22 | 10.758 | 11 |
| 185 | O 2 | −0.0064 −0.0190 0.0000 | 1.28 | 7.226 | 10 |
| 186 | O 2 | −0.0032 −0.0093 −0.0174 | 3.75 | 19.857 | 11 |
| 187 | O 3 | −0.0200 0.0000 −0.0000 | 4.42 | 18.610 | 12 |
| 188 | O 3 | −0.0064 −0.0190 0.0000 | 5.14 | 21.443 | 10 |
| 189 | O 3 | −0.0032 −0.0093 −0.0174 | 5.23 | 24.444 | 10 |
| 190 | O 4 | −0.0200 0.0000 −0.0000 | 4.70 | 22.612 | 11 |
| 191 | O 4 | −0.0064 −0.0190 0.0000 | 3.36 | 20.209 | 11 |
| 192 | O 4 | −0.0032 −0.0093 −0.0174 | 0.73 | 7.378 | 10 |
| 193 | O 5 | −0.0200 0.0000 −0.0000 | 1.51 | 8.550 | 10 |
| 194 | O 5 | −0.0064 −0.0190 0.0000 | 1.70 | 9.602 | 12 |
| 195 | O 5 | −0.0032 −0.0093 −0.0174 | 3.56 | 17.071 | 10 |
| 196 | O 6 | −0.0200 0.0000 −0.0000 | 2.00 | 11.390 | 11 |
| 197 | O 6 | −0.0064 −0.0190 0.0000 | 1.14 | 4.719 | 11 |
| 198 | O 6 | −0.0032 −0.0093 −0.0174 | 2.94 | 15.232 | 12 |
| 199 | O 7 | −0.0200 0.0000 −0.0000 | 1.54 | 8.758 | 12 |
| 200 | O 7 | −0.0064 −0.0190 0.0000 | 1.86 | 10.382 | 10 |
| 201 | O 7 | −0.0032 −0.0093 −0.0174 | 1.36 | 8.265 | 12 |
| 202 | O 8 | −0.0200 0.0000 −0.0000 | 2.45 | 13.627 | 10 |
| 203 | O 8 | −0.0064 −0.0190 0.0000 | 1.25 | 5.696 | 10 |
| 204 | O 8 | −0.0032 −0.0093 −0.0174 | 3.81 | 18.369 | 10 |
| 205 | O 9 | −0.0200 0.0000 −0.0000 | 4.73 | 20.797 | 11 |
| 206 | O 9 | −0.0064 −0.0190 0.0000 | 5.01 | 21.642 | 12 |
| 207 | O 9 | −0.0032 −0.0093 −0.0174 | 1.69 | 6.202 | 11 |
| 208 | O 10 | −0.0200 0.0000 −0.0000 | 5.55 | 26.645 | 12 |
| 209 | O 10 | −0.0064 −0.0190 0.0000 | 4.05 | 22.681 | 10 |
| 210 | O 10 | −0.0032 −0.0093 −0.0174 | 2.42 | 12.219 | 10 |
| 211 | O 11 | −0.0200 0.0000 −0.0000 | 1.63 | 8.169 | 11 |
| 212 | O 11 | −0.0064 −0.0190 0.0000 | 4.46 | 24.848 | 10 |
| 213 | O 11 | −0.0032 −0.0093 −0.0174 | 3.55 | 21.106 | 10 |
| 214 | O 12 | −0.0200 0.0000 −0.0000 | 2.87 | 13.356 | 10 |
| 215 | O 12 | −0.0064 −0.0190 0.0000 | 1.52 | 8.434 | 10 |
| 216 | O 12 | −0.0032 −0.0093 −0.0174 | 2.46 | 12.515 | 11 |
| 217 | O 13 | −0.0200 0.0000 −0.0000 | 0.98 | 7.058 | 11 |
| 218 | O 13 | −0.0064 −0.0190 0.0000 | 0.76 | 6.359 | 12 |
| 219 | O 13 | −0.0032 −0.0093 −0.0174 | 1.26 | 6.504 | 12 |
| 220 | O 14 | −0.0200 0.0000 −0.0000 | 2.12 | 10.964 | 10 |
| 221 | O 14 | −0.0064 −0.0190 0.0000 | 1.62 | 10.693 | 10 |
| 222 | O 14 | −0.0032 −0.0093 −0.0174 | 3.77 | 20.656 | 11 |
| 223 | O 15 | −0.0200 0.0000 −0.0000 | 2.43 | 12.634 | 11 |
| 224 | O 15 | −0.0064 −0.0190 0.0000 | 3.06 | 12.356 | 12 |
| 225 | O 15 | −0.0032 −0.0093 −0.0174 | 1.44 | 7.911 | 10 |
| 226 | O 16 | −0.0200 0.0000 −0.0000 | 2.36 | 11.846 | 11 |
| 227 | O 16 | −0.0064 −0.0190 0.0000 | 1.79 | 11.805 | 11 |
| 228 | O 16 | −0.0032 −0.0093 −0.0174 | 1.75 | 8.033 | 10 |
| 229 | O 17 | −0.0200 0.0000 −0.0000 | 2.34 | 11.088 | 10 |
| 230 | O 17 | −0.0064 −0.0190 0.0000 | 2.73 | 10.881 | 10 |
| 231 | O 17 | −0.0032 −0.0093 −0.0174 | 4.66 | 21.179 | 10 |
| 232 | O 18 | −0.0200 0.0000 −0.0000 | 1.99 | 6.868 | 11 |
| 233 | O 18 | −0.0064 −0.0190 0.0000 | 2.00 | 6.505 | 10 |
| 234 | O 18 | −0.0032 −0.0093 −0.0174 | 1.26 | 6.303 | 12 |
| 235 | O 19 | −0.0200 0.0000 −0.0000 | 1.99 | 10.602 | 12 |
| 236 | O 19 | −0.0064 −0.0190 0.0000 | 1.79 | 7.003 | 12 |
| 237 | O 19 | −0.0032 −0.0093 −0.0174 | 2.12 | 10.159 | 12 |
| 238 | O 20 | −0.0200 0.0000 −0.0000 | 1.57 | 7.692 | 10 |
| 239 | O 20 | −0.0064 −0.0190 0.0000 | 4.11 | 17.770 | 12 |
| 240 | O 20 | −0.0032 −0.0093 −0.0174 | 4.37 | 18.064 | 10 |
| 241 | O 21 | −0.0200 0.0000 −0.0000 | 4.83 | 24.440 | 11 |
| 242 | O 21 | −0.0064 −0.0190 0.0000 | 4.90 | 21.586 | 12 |
| 243 | O 21 | −0.0032 −0.0093 −0.0174 | 1.94 | 10.187 | 11 |
| 244 | O 22 | −0.0200 0.0000 −0.0000 | 3.46 | 21.128 | 11 |
| 245 | O 22 | −0.0064 −0.0190 0.0000 | 3.42 | 21.839 | 10 |
| 246 | O 22 | −0.0032 −0.0093 −0.0174 | 0.61 | 6.106 | 10 |
| 247 | O 23 | −0.0200 0.0000 −0.0000 | 2.45 | 11.304 | 10 |
| 248 | O 23 | −0.0064 −0.0190 0.0000 | 0.70 | 4.717 | 11 |
| 249 | O 23 | −0.0032 −0.0093 −0.0174 | 3.24 | 17.626 | 12 |
| 250 | O 24 | −0.0200 0.0000 −0.0000 | 2.01 | 8.864 | 10 |
| 251 | O 24 | −0.0064 −0.0190 0.0000 | 2.20 | 10.007 | 12 |
| 252 | O 24 | −0.0032 −0.0093 −0.0174 | 1.71 | 7.459 | 10 |
| 253 | O 25 | −0.0200 0.0000 −0.0000 | 2.54 | 11.304 | 12 |
| 254 | O 25 | −0.0064 −0.0190 0.0000 | 0.78 | 4.832 | 11 |
| 255 | O 25 | −0.0032 −0.0093 −0.0174 | 2.99 | 14.069 | 11 |
| 256 | O 26 | −0.0200 0.0000 −0.0000 | 1.97 | 8.647 | 10 |
| 257 | O 26 | −0.0064 −0.0190 0.0000 | 2.22 | 9.646 | 11 |
| 258 | O 26 | −0.0032 −0.0093 −0.0174 | 3.23 | 16.942 | 12 |
| 259 | O 27 | −0.0200 0.0000 −0.0000 | 4.56 | 23.366 | 12 |
| 260 | O 27 | −0.0064 −0.0190 0.0000 | 4.79 | 21.215 | 10 |
| 261 | O 27 | −0.0032 −0.0093 −0.0174 | 2.17 | 7.516 | 12 |
| 262 | O 28 | −0.0200 0.0000 −0.0000 | 3.23 | 20.172 | 11 |
| 263 | O 28 | −0.0064 −0.0190 0.0000 | 3.68 | 22.995 | 12 |
| 264 | O 28 | −0.0032 −0.0093 −0.0174 | 4.62 | 24.999 | 12 |
| 265 | O 29 | −0.0200 0.0000 −0.0000 | 2.01 | 10.538 | 11 |
| 266 | O 29 | −0.0064 −0.0190 0.0000 | 1.64 | 6.961 | 10 |
| 267 | O 29 | −0.0032 −0.0093 −0.0174 | 4.15 | 19.347 | 12 |
| 268 | O 30 | −0.0200 0.0000 −0.0000 | 1.61 | 7.780 | 10 |
| 269 | O 30 | −0.0064 −0.0190 0.0000 | 3.97 | 17.118 | 10 |
| 270 | O 30 | −0.0032 −0.0093 −0.0174 | 0.84 | 5.832 | 10 |
| 271 | O 31 | −0.0200 0.0000 −0.0000 | 2.26 | 10.489 | 12 |
| 272 | O 31 | −0.0064 −0.0190 0.0000 | 2.73 | 10.520 | 12 |
| 273 | O 31 | −0.0032 −0.0093 −0.0174 | 1.82 | 7.702 | 12 |
| 274 | O 32 | −0.0200 0.0000 −0.0000 | 1.80 | 6.860 | 11 |
| 275 | O 32 | −0.0064 −0.0190 0.0000 | 2.08 | 6.711 | 10 |
| 276 | O 32 | −0.0032 −0.0093 −0.0174 | 3.38 | 14.822 | 12 |
| 277 | O 33 | −0.0200 0.0000 −0.0000 | 2.39 | 12.560 | 10 |
| 278 | O 33 | −0.0064 −0.0190 0.0000 | 3.11 | 12.393 | 11 |
| 279 | O 33 | −0.0032 −0.0093 −0.0174 | 1.99 | 6.257 | 11 |
| 280 | O 34 | −0.0200 0.0000 −0.0000 | 2.61 | 12.265 | 12 |
| 281 | O 34 | −0.0064 −0.0190 0.0000 | 1.83 | 12.091 | 11 |
| 282 | O 34 | −0.0032 −0.0093 −0.0174 | 0.55 | 6.297 | 12 |
| 283 | O 35 | −0.0200 0.0000 −0.0000 | 1.00 | 6.953 | 12 |
| 284 | O 35 | −0.0064 −0.0190 0.0000 | 0.57 | 6.284 | 11 |
| 285 | O 35 | −0.0032 −0.0093 −0.0174 | 2.57 | 15.145 | 11 |
| 286 | O 36 | −0.0200 0.0000 −0.0000 | 2.00 | 10.460 | 12 |
| 287 | O 36 | −0.0064 −0.0190 0.0000 | 1.57 | 10.518 | 12 |
| 288 | O 36 | −0.0032 −0.0093 −0.0174 | 1.29 | 7.763 | 10 |
| 289 | Si 37 | −0.0200 0.0000 −0.0000 | 9.62 | 48.162 | 10 |
| 290 | Si 37 | −0.0064 −0.0190 0.0000 | 10.16 | 50.680 | 10 |
| 291 | Si 37 | −0.0032 −0.0093 −0.0174 | 8.05 | 40.987 | 10 |
| 292 | Si 38 | −0.0200 0.0000 −0.0000 | 7.85 | 39.673 | 12 |
| 293 | Si 38 | −0.0064 −0.0190 0.0000 | 8.07 | 40.168 | 10 |
| 294 | Si 38 | −0.0032 −0.0093 −0.0174 | 9.65 | 48.261 | 10 |
| 295 | Si 39 | −0.0200 0.0000 −0.0000 | 9.99 | 48.931 | 11 |
| 296 | Si 39 | −0.0064 −0.0190 0.0000 | 10.43 | 51.448 | 11 |
| 297 | Si 39 | −0.0032 −0.0093 −0.0174 | 8.18 | 40.077 | 11 |
| 298 | Ti 40 | −0.0200 0.0000 −0.0000 | 4.51 | 22.961 | 12 |
| 299 | Ti 40 | −0.0064 −0.0190 0.0000 | 4.57 | 23.277 | 10 |
| 300 | Ti 40 | −0.0032 −0.0093 −0.0174 | 5.06 | 28.181 | 10 |
| 301 | Ti 41 | −0.0200 0.0000 −0.0000 | 4.33 | 21.897 | 12 |
| 302 | Ti 41 | −0.0064 −0.0190 0.0000 | 4.57 | 22.466 | 10 |
| 303 | Ti 41 | −0.0032 −0.0093 −0.0174 | 5.64 | 25.966 | 12 |
| 304 | Ge 42 | −0.0200 0.0000 −0.0000 | 6.55 | 31.860 | 11 |
| 305 | Ge 42 | −0.0064 −0.0190 0.0000 | 5.94 | 29.911 | 12 |
| 306 | Ge 42 | −0.0032 −0.0093 −0.0174 | 5.17 | 25.342 | 12 |
| 307 | Ge 43 | −0.0200 0.0000 −0.0000 | 6.34 | 32.380 | 10 |
| 308 | Ge 43 | −0.0064 −0.0190 0.0000 | 5.64 | 28.224 | 12 |
| 309 | Ge 43 | −0.0032 −0.0093 −0.0174 | 8.55 | 42.748 | 11 |
| 310 | Ge 44 | −0.0200 0.0000 −0.0000 | 5.91 | 29.967 | 10 |
| 311 | Ge 44 | −0.0064 −0.0190 0.0000 | 5.78 | 28.602 | 10 |
| 312 | Ge 44 | −0.0032 −0.0093 −0.0174 | 4.86 | 24.945 | 11 |
| 313 | Zr 45 | −0.0200 0.0000 −0.0000 | 4.91 | 25.115 | 12 |
| 314 | Zr 45 | −0.0064 −0.0190 0.0000 | 4.31 | 22.804 | 10 |
| 315 | Zr 45 | −0.0032 −0.0093 −0.0174 | 5.34 | 22.298 | 12 |
| 316 | Zr 46 | −0.0200 0.0000 −0.0000 | 4.66 | 24.156 | 10 |
| 317 | Zr 46 | −0.0064 −0.0190 0.0000 | 4.35 | 22.000 | 12 |
| 318 | Zr 46 | −0.0032 −0.0093 −0.0174 | 3.78 | 23.034 | 10 |
| 319 | Ba 47 | −0.0200 0.0000 −0.0000 | 0.88 | 4.524 | 12 |
| 320 | Ba 47 | −0.0064 −0.0190 0.0000 | 1.27 | 6.270 | 10 |
| 321 | Ba 47 | −0.0032 −0.0093 −0.0174 | 0.40 | 4.829 | 12 |
| 322 | Ba 48 | −0.0200 0.0000 −0.0000 | 1.36 | 7.905 | 10 |
| 323 | Ba 48 | −0.0064 −0.0190 0.0000 | 1.35 | 5.840 | 12 |
| 324 | Ba 48 | −0.0032 −0.0093 −0.0174 | 2.21 | 7.657 | 11 |
| 325 | Ba 49 | −0.0200 0.0000 −0.0000 | 0.85 | 4.416 | 10 |
| 326 | Ba 49 | −0.0064 −0.0190 0.0000 | 1.21 | 6.128 | 12 |
| 327 | Ba 49 | −0.0032 −0.0093 −0.0174 | 2.03 | 6.836 | 10 |
| 328 | Ba 50 | −0.0200 0.0000 −0.0000 | 1.26 | 7.110 | 12 |
| 329 | Ba 50 | −0.0064 −0.0190 0.0000 | 1.44 | 5.897 | 12 |
| 330 | Ba 50 | −0.0032 −0.0093 −0.0174 | 0.98 | 7.050 | 10 |
| 331 | Ba 51 | −0.0200 0.0000 −0.0000 | 0.71 | 6.953 | 12 |
| 332 | Ba 51 | −0.0064 −0.0190 0.0000 | 1.02 | 7.583 | 11 |
| 333 | Ba 51 | −0.0032 −0.0093 −0.0174 | 0.75 | 6.076 | 11 |
| 334 | Ba 52 | −0.0200 0.0000 −0.0000 | 2.12 | 7.358 | 11 |
| 335 | Ba 52 | −0.0064 −0.0190 0.0000 | 1.95 | 7.264 | 10 |
| 336 | Ba 52 | −0.0032 −0.0093 −0.0174 | 1.72 | 5.795 | 11 |
| 337 | Ba 53 | −0.0200 0.0000 −0.0000 | 1.72 | 7.576 | 12 |
| 338 | Ba 53 | −0.0064 −0.0190 0.0000 | 0.95 | 6.088 | 12 |
| 339 | Ba 53 | −0.0032 −0.0093 −0.0174 | 1.82 | 6.831 | 10 |
| 340 | Ba 54 | −0.0200 0.0000 −0.0000 | 0.94 | 4.558 | 12 |
| 341 | Ba 54 | −0.0064 −0.0190 0.0000 | 1.27 | 6.559 | 12 |
| 342 | Ba 54 | −0.0032 −0.0093 −0.0174 | 0.70 | 7.079 | 12 |
| 343 | Ba 55 | −0.0200 0.0000 −0.0000 | 1.69 | 7.591 | 11 |
| 344 | Ba 55 | −0.0064 −0.0190 0.0000 | 1.17 | 6.703 | 10 |
| 345 | Ba 55 | −0.0032 −0.0093 −0.0174 | 0.86 | 7.736 | 12 |
| 346 | Ba 56 | −0.0200 0.0000 −0.0000 | 0.84 | 4.535 | 10 |
| 347 | Ba 56 | −0.0064 −0.0190 0.0000 | 1.04 | 5.944 | 12 |
| 348 | Ba 56 | −0.0032 −0.0093 −0.0174 | 1.60 | 5.074 | 10 |
| 349 | Ba 57 | −0.0200 0.0000 −0.0000 | 0.97 | 7.217 | 10 |
| 350 | Ba 57 | −0.0064 −0.0190 0.0000 | 1.08 | 7.629 | 12 |
| 351 | Ba 57 | −0.0032 −0.0093 −0.0174 | 1.25 | 5.684 | 10 |
| 352 | Ba 58 | −0.0200 0.0000 −0.0000 | 2.03 | 7.609 | 12 |
| 353 | Ba 58 | −0.0064 −0.0190 0.0000 | 1.85 | 7.239 | 11 |
| 354 | Ba 58 | −0.0032 −0.0093 −0.0174 | 1.09 | 5.719 | 10 |
| 355 | Pb 59 | −0.0200 0.0000 −0.0000 | 4.21 | 20.846 | 10 |
| 356 | Pb 59 | −0.0064 −0.0190 0.0000 | 4.15 | 20.765 | 12 |
| 357 | Pb 59 | −0.0032 −0.0093 −0.0174 | 4.21 | 21.046 | 10 |
| 358 | Pb 60 | −0.0200 0.0000 −0.0000 | 4.27 | 21.472 | 10 |
| 359 | Pb 60 | −0.0064 −0.0190 0.0000 | 4.09 | 20.445 | 10 |
| 360 | Pb 60 | −0.0032 −0.0093 −0.0174 | 4.89 | 24.347 | 11 |

## The run that the report quotes

```
DAV:   5    -0.968037922572E+03    0.39162E-02   -0.52427E-02  1120   0.109E+00    0.331E-01
DAV:   6    -0.968037665784E+03    0.25679E-03   -0.37048E-03  1000   0.286E-01    0.143E-01
DAV:   7    -0.968037630710E+03    0.35074E-04   -0.10855E-03  1168   0.145E-01    0.716E-02
DAV:   8    -0.968037657900E+03   -0.27191E-04   -0.14436E-04  1080   0.557E-02    0.348E-02
DAV:   9    -0.968037654364E+03    0.35362E-05   -0.21311E-05   896   0.231E-02    0.207E-02
DAV:  10    -0.968037651269E+03    0.30949E-05   -0.93054E-06   672   0.222E-02    0.455E-03
DAV:  11    -0.968037650396E+03    0.87270E-06   -0.29973E-06   488   0.131E-02
   1 F= -.96803765E+03 E0= -.96803765E+03  d E =-.484227E-79
```

```
  FREE ENERGIE OF THE ION-ELECTRON SYSTEM (eV)
  ---------------------------------------------------
  free  energy   TOTEN  =      -968.03765040 eV

  energy  without entropy=     -968.03765040  energy(sigma->0) =     -968.03765040
 POSITION                                       TOTAL-FORCE (eV/Angst)
 -----------------------------------------------------------------------------------
      4.37009      8.13857      7.93506        -0.011897     -0.035351      0.041548
      5.90633      5.97978      7.46581         0.004156     -0.012459     -0.007071
      7.16440      8.66284      8.70144         0.038420      0.029675     -0.002364
      3.44494      5.75027      8.92982         0.006689     -0.039573     -0.024495
      2.40184      3.66443      1.80241        -0.014169     -0.004994      0.014992
      4.22484      1.46686      1.25892        -0.011353      0.013854     -0.010858
      8.96918      8.51027      4.11915        -0.001896     -0.008344     -0.007924
     10.76806      6.31972      4.80728        -0.010255      0.018210      0.006121
     12.19239      8.73569      6.17616        -0.311227     -0.177761      0.180838
      8.51727      5.73794      5.99922         0.014560     -0.027156      0.013829
      9.48306      7.99561      6.86342         0.009998     -0.019883     -0.023120
     10.83498      5.87034      7.37618         0.009045     -0.005016     -0.000525
      3.90993      8.28936      1.45642        -0.027902     -0.013192     -0.000504
      5.77186      5.87705      1.42858         0.001138     -0.028273     -0.006810
      6.60189      8.56061      2.64006         0.007327      0.036308     -0.027747
      3.27432      5.87040      3.31804        -0.013890     -0.043636      0.023547
      4.16428      8.52570      4.50975        -0.122206      0.110421      0.081651
      6.02362      6.11309      4.49747         0.038558      0.015501     -0.015707
     10.63895     13.18013      7.49180        -0.002898      0.017132     -0.003570
     12.18085     11.00684      7.94702        -0.004347      0.019341      0.018800
     11.45447      8.62607      0.03705        -0.008095      0.029620     -0.021749
      9.42943     10.41351      8.72866        -0.030353     -0.036926     -0.012801
      9.05312      8.12854      1.28152         0.012418     -0.016568     -0.008574
     10.91217      5.92753      1.84852         0.007337      0.009860      0.005561
      2.42564      3.34113      4.68768         0.015663     -0.005030      0.011673
      7.48796     10.78135      4.11562         0.021716      0.009784     -0.019698
      4.82310      3.81280      5.93703        -0.003145      0.033143      0.022063
      4.44567     10.50172      6.16052        -0.334584     -0.209388     -0.131643
      5.64201     13.15644      7.43693        -0.003817      0.021568      0.011759
      7.20496     11.02530      6.94350         0.013456      0.031294     -0.031978
      7.44537      3.77917      1.53781         0.011801      0.028669     -0.001495
      9.35249      1.39641      1.37430         0.016375      0.038378      0.015713
     10.02266      3.72674      3.30017        -0.018650      0.022894      0.025253
      9.92187     10.67510      2.66640         0.019525     -0.031966     -0.020803
      7.35360      3.38770      4.56616        -0.012457     -0.041253     -0.010468
     12.51806     10.61476      4.41843        -0.127153      0.048602     -0.076455
      6.64827      4.80644      0.49965        -0.010222      0.003599     -0.006165
      9.92787      6.61102      6.17942        -0.013621     -0.009045      0.000542
      3.29474      9.60412      5.44870         0.989652      0.230803     -0.027521
      1.64812      4.77793      2.95163         0.017416     -0.004179     -0.026578
      8.24436      9.63445      2.97940        -0.021365      0.003660      0.020830
      4.94067      6.75175      8.79589         0.005173     -0.000405      0.002851
     11.59159     12.38125      8.81454        -0.007014      0.010508      0.004492
      6.59624     12.39734      6.07871        -0.022279     -0.007731     -0.007623
      3.24962      9.60848      0.01964         0.008484     -0.027939      0.057037
      6.65647      4.76293      5.94344        -0.015952      0.012184     -0.047015
     11.66367      8.57754      8.78882        -0.002184     -0.001447     -0.010804
      8.28350      6.19230      8.93364        -0.014399      0.013372      0.032665
      6.69810      8.59388      6.07342        -0.040604      0.011734      0.029003
      3.23908      6.23589      5.99088         0.012170      0.005966     -0.038030
     11.46170      8.28915      3.01402        -0.038704     -0.035266     -0.042913
      8.46240      6.09864      3.03305         0.027052      0.017319      0.018978
      8.25498     12.91992      8.90160         0.005685     -0.016547      0.035912
      4.88432     10.54754      8.80381         0.001970     -0.002849     -0.060115
     10.02518      3.29802      5.99580         0.028641     -0.017934     -0.027873
      9.91430     10.47871      6.08400        -0.045443      0.006298      0.046471
      4.87029      3.51280      3.01210        -0.026950     -0.012819      0.018801
      5.04581     10.89919      2.93488         0.023417     -0.007664      0.015626
      4.95968      7.19915      2.97784        -0.017117      0.024600      0.028849
      8.35228      2.38430      2.97640        -0.021692      0.026295     -0.024411
 -----------------------------------------------------------------------------------
    total drift:                               -0.014750      0.008256     -0.012416
```

## Frequencies at the wave vectors that the supercell holds, in THz
